# The removal of one atom for S1: CsZnCuF4

Its self-consistent runs, the preliminary ones and those for corrections included. Energies and band edges depend on the cutoff and k-points, and different programs and functionals share no zero
| Program | Functional | Cutoff (eV) | Cell | Å³/atom | k-points | Energy (eV) | Pressure (GPa) | Largest force (eV/Å) |
| --- | --- | --- | --- | --- | --- | --- | --- | --- |
| VASP | r2scan+rvv10 | 600 | Cs3Cu4Zn4F16 | 16.496 | 5 | −260.65361 | 0.625 | 1.5682 |
| VASP | r2scan+rvv10 (spin) | 600 | Cs3Cu4Zn4F16 | 16.496 | 5 | −260.92630 | 0.642 | 1.4363 |
| VASP | r2scan+rvv10 (spin) | 600 | Cs3Cu4Zn4F16 | 16.496 | 5 | −260.92630 | 0.641 | 1.4358 |
| VASP | r2scan+rvv10 (spin) | 600 | Cs3Cu4Zn4F16 | 16.437 | 5 | −261.12707 | 0.035 | 0.0377 |
| VASP | r2scan+rvv10 | 600 | Cs3Cu4Zn4F16 | 16.274 | 5 | −260.53613 | 0.405 | 1.4151 |
| VASP | r2scan+rvv10 (spin) | 600 | Cs3Cu4Zn4F16 | 16.274 | 5 | −260.80537 | 0.453 | 1.2917 |
| VASP | r2scan+rvv10 (spin) | 600 | Cs3Cu4Zn4F16 | 16.274 | 5 | −260.80538 | 0.445 | 1.2889 |
| VASP | r2scan+rvv10 (spin) | 600 | Cs3Cu4Zn4F16 | 16.176 | 5 | −260.97324 | −0.096 | 0.0161 |
| VASP | r2scan+rvv10 (spin) | 600 | Cs3Cu4Zn4F16 | 16.437 | 5 | −261.12748 | −0.027 | 0.0136 |
| VASP | r2scan+rvv10 (spin) | 600 | Cs3Cu4Zn4F16 | 16.434 | 5 | −261.12705 | 0.036 | 0.0295 |
| VASP | r2scan+rvv10 (spin) | 600 | Cs3Cu4Zn4F16 | 16.424 | 6 | −261.12698 | −0.006 | 0.0267 |
| VASP | r2scan+rvv10 (spin) | 600 | Cs3Cu4Zn4F16 | 16.429 | 6 | −261.12696 | −0.020 | 0.0288 |
| VASP | r2scan+rvv10 (spin) | 600 | Cs3Cu4Zn4F16 | 16.419 | 5 | −261.12750 | 0.016 | 0.0102 |
| VASP | r2scan+rvv10 (spin) | 600 | Cs3Cu4Zn4F16 | 16.419 | 10 | −261.12774 | 0.044 | 0.0103 |
| VASP | r2scan+rvv10 | 600 | Cs4Cu4Zn4F16 | 16.061 | 5 | −291.54600 | −0.008 | 0.0035 |
| VASP | r2scan+rvv10 | 600 | Cs4Cu4Zn4F16 | 16.061 | 10 | −291.54624 | 0.064 | 0.0036 |
| VASP | r2scan+rvv10 (spin) | 600 | Cs3Cu4Zn4F16 | 16.419 | 10 | −261.12770 | −0.056 | 0.0108 |
| VASP | r2scan+rvv10 (spin) | 500 | Zn2F4 | 11.515 | 15 | −43.90478 |  | 0.0088 |
| VASP | r2scan+rvv10 | 600 | Zn2F4 | 11.451 | 12 | −43.88317 | −0.113 | 0.0015 |
| VASP | r2scan+rvv10 | 600 | Zn2F4 | 11.451 | 42 | −43.88317 | −0.103 | 0.0016 |
| VASP | r2scan+rvv10 (spin) | 500 | Cs2Cu2F6 | 16.271 | 6 | −114.24222 |  | 0.2403 |
| VASP | r2scan+rvv10 (spin) | 600 | Cs2Cu2F6 | 15.713 | 6 | −114.24158 | 0.119 | 0.0322 |
| VASP | r2scan+rvv10 (spin) | 600 | Cs2Cu2F6 | 15.713 | 21 | −114.24237 | 0.111 | 0.0344 |
| VASP | r2scan+rvv10 | 500 | Cs2Cu2F6 | 15.713 | 12 | −113.78555 |  | 0.1536 |
| VASP | r2scan+rvv10 (spin) | 500 | Cs2Cu2F6 | 15.713 | 12 | −114.27280 |  | 0.0201 |
| VASP | r2scan+rvv10 (spin) | 500 | Cs2Cu2F6 | 15.713 | 12 | −114.39454 |  | 0.0826 |
| VASP | r2scan+rvv10 (spin) | 500 | Cs4Cu4F12 | 15.713 | 10 | −228.82531 |  | 0.0356 |
| VASP | r2scan+rvv10 (spin) | 500 | Cs2Cu2F6 | 15.713 | 13 | −114.27489 |  | 0.0209 |
| VASP | r2scan+rvv10 (spin) | 500 | Cs4Cu4F12 | 15.713 | 10 | −228.54831 |  | 0.0244 |
| VASP | r2scan+rvv10 (spin) | 600 | Cs4Cu4F12 | 15.713 | 15 | −228.75810 | −0.278 | 0.0448 |
| VASP | r2scan+rvv10 (spin) | 500 | Cs3Zn3F9 | 16.471 | 5 | −172.07350 |  | 0.0624 |
| VASP | r2scan+rvv10 | 600 | Cs3Zn3F9 | 16.168 | 4 | −172.04168 | 0.020 | 0.0035 |
| VASP | r2scan+rvv10 | 600 | Cs3Zn3F9 | 16.168 | 16 | −172.04210 | 0.020 | 0.0046 |
